# Searches of neighbouring compositions: Nb2V6SnO21

DFT here is VASP in r²SCAN+rVV10. “The potential” is a learned interatomic potential.

NbV3SnO11, as DFT relaxed it:
P1; a 7.246, b 7.247, c 8.312, α 69.2, β 82.9, γ 62.1
Nb 0.920 0.245 0.785
Nb 0.393 0.506 0.213
V 0.682 0.681 0.439
V 0.136 0.579 0.560
V 0.621 0.913 0.997
V 0.181 0.174 0.447
V 0.642 0.081 0.552
V 0.125 0.415 0.000
Sn 0.902 0.013 0.208
Sn 0.426 0.746 0.791
O 0.316 0.548 0.971
O 0.679 0.530 0.710
O 0.646 0.223 0.293
O 0.871 0.816 0.510
O 0.094 0.418 0.764
O 0.472 0.926 0.493
O 0.268 0.668 0.629
O 0.736 0.826 0.236
O 0.501 0.700 0.048
O 0.405 0.128 0.009
O 0.553 0.586 0.373
O 0.811 0.057 0.958
O 0.165 0.040 0.705
O 0.155 0.718 0.292
O 0.352 0.334 0.498
O 0.583 0.926 0.772
O 0.951 0.431 0.501
O 0.766 0.170 0.635
O 0.231 0.343 0.228
O 0.003 0.211 0.021
O 0.904 0.633 0.997
O 0.054 0.089 0.364
Nb has 6 or 7 O at 1.92–2.31 Å (uncounted ones from 2.31); V has 5 or 6 O at 1.62–2.13 Å (uncounted ones from 2.20); Sn has 6 O at 2.00–2.23 Å.

The relaxation of NbV3SnO11 on the coarser k-mesh, printed by the script:
step   energy/eV  volume/Å³  force/(eV/Å)  pressure/GPa  cycles
   1  -402.95972    360.566        0.5047         0.698      29
   2  -403.04424    360.256        0.2004         0.067      15
   3  -403.01983    360.233        0.3183        -0.157      16
   4  -403.05184    360.326        0.1016         0.013      15
   5  -403.05312    360.155        0.0692        -0.009      16
   6  -403.05532    360.153        0.0235         0.027      16

VASP's OSZICAR for NbV3SnO11, on the final 4×4×3 k-mesh:
       N       E                     dE             d eps       ncg     rms          rms(c)
DAV:   1     0.730374917309E+04    0.73037E+04   -0.11164E+05 28924   0.688E+03
DAV:   2     0.186518888107E+04   -0.54386E+04   -0.50595E+04 30516   0.188E+03
DAV:   3     0.769039280720E+02   -0.17883E+04   -0.16667E+04 32926   0.831E+02
DAV:   4    -0.437634585211E+03   -0.51454E+03   -0.46849E+03 34348   0.512E+02
DAV:   5    -0.564784120786E+03   -0.12715E+03   -0.12010E+03 34448   0.343E+02
DAV:   6    -0.601800030590E+03   -0.37016E+02   -0.35909E+02 35356   0.185E+02    0.109E+02
DAV:   7    -0.412410056293E+03    0.18939E+03   -0.16430E+02 33712   0.157E+02    0.665E+01
DAV:   8    -0.405541936871E+03    0.68681E+01   -0.15187E+02 35328   0.167E+02    0.413E+01
DAV:   9    -0.402310681905E+03    0.32313E+01   -0.36317E+01 33768   0.905E+01    0.383E+01
DAV:  10    -0.403381369272E+03   -0.10707E+01   -0.10431E+01 35152   0.458E+01    0.261E+01
DAV:  11    -0.405865582108E+03   -0.24842E+01   -0.56137E+00 35352   0.323E+01    0.171E+01
DAV:  12    -0.403062388363E+03    0.28032E+01   -0.40906E+00 34584   0.358E+01    0.705E+00
DAV:  13    -0.403082570803E+03   -0.20182E-01   -0.94912E-01 35360   0.823E+00    0.741E+00
DAV:  14    -0.403089617784E+03   -0.70470E-02   -0.10429E-01 35198   0.314E+00    0.812E+00
DAV:  15    -0.403086209924E+03    0.34079E-02   -0.12298E-01 34888   0.374E+00    0.105E+01
DAV:  16    -0.403132370703E+03   -0.46161E-01   -0.16893E-01 34270   0.597E+00    0.113E+01
DAV:  17    -0.403164010903E+03   -0.31640E-01   -0.55814E-02 35336   0.306E+00    0.117E+01
DAV:  18    -0.403150403238E+03    0.13608E-01   -0.10079E-02 34638   0.125E+00    0.112E+01
DAV:  19    -0.403143154137E+03    0.72491E-02   -0.35835E-03 35104   0.515E-01    0.111E+01
DAV:  20    -0.403131750141E+03    0.11404E-01   -0.16278E-03 33688   0.577E-01    0.107E+01
DAV:  21    -0.403125817866E+03    0.59323E-02   -0.78700E-04 34560   0.409E-01    0.103E+01
DAV:  22    -0.403119003410E+03    0.68145E-02   -0.83403E-04 33446   0.388E-01    0.986E+00
DAV:  23    -0.403113998682E+03    0.50047E-02   -0.69968E-04 31248   0.269E-01    0.935E+00
DAV:  24    -0.403111028543E+03    0.29701E-02   -0.39336E-04 31922   0.175E-01    0.901E+00
DAV:  25    -0.403104000110E+03    0.70284E-02   -0.12666E-03 32664   0.393E-01    0.826E+00
DAV:  26    -0.403082940530E+03    0.21060E-01   -0.15969E-02 32704   0.162E+00    0.566E+00
DAV:  27    -0.403076192661E+03    0.67479E-02   -0.93548E-03 35312   0.951E-01    0.386E+00
DAV:  28    -0.403072304323E+03    0.38883E-02   -0.31070E-03 34584   0.696E-01    0.281E+00
DAV:  29    -0.403070471597E+03    0.18327E-02   -0.27747E-03 35118   0.545E-01    0.189E+00
DAV:  30    -0.403069434434E+03    0.10372E-02   -0.11729E-03 34416   0.410E-01    0.122E+00
DAV:  31    -0.403068991402E+03    0.44303E-03   -0.94118E-04 35152   0.338E-01    0.801E-01
DAV:  32    -0.403068636532E+03    0.35487E-03   -0.14278E-03 33686   0.484E-01    0.524E-02
DAV:  33    -0.403068668942E+03   -0.32410E-04   -0.39949E-04 32200   0.194E-01    0.114E-01
DAV:  34    -0.403068676909E+03   -0.79672E-05   -0.68623E-05 22664   0.918E-02
   1 F= -.40306868E+03 E0= -.40306868E+03  d E =-.551477E-43  mag=     3.9999

Nb2V4SnO16, as DFT relaxed it:
P1; a 7.179, b 7.247, c 9.822, α 89.7, β 89.9, γ 78.9
Nb 0.679 0.725 0.781
Nb 0.708 0.686 0.210
Nb 0.533 0.032 0.497
Nb 0.211 0.222 0.738
V 0.213 0.741 0.253
V 0.528 0.095 0.013
V 0.175 0.727 0.728
V 0.091 0.546 0.989
V 0.720 0.225 0.750
V 0.021 0.552 0.484
V 0.190 0.232 0.254
V 0.714 0.191 0.261
Sn 0.038 0.046 0.998
Sn 0.536 0.540 0.496
O 0.809 0.570 0.571
O 0.945 0.690 0.833
O 0.178 0.457 0.648
O 0.072 0.303 0.910
O 0.278 0.589 0.405
O 0.952 0.186 0.174
O 0.681 0.451 0.320
O 0.075 0.788 0.091
O 0.280 0.570 0.900
O 0.434 0.696 0.179
O 0.686 0.445 0.812
O 0.567 0.286 0.090
O 0.824 0.565 0.069
O 0.443 0.190 0.841
O 0.186 0.433 0.158
O 0.559 0.833 0.926
O 0.305 0.083 0.082
O 0.440 0.193 0.340
O 0.683 0.956 0.157
O 0.572 0.798 0.411
O 0.780 0.084 0.907
O 0.447 0.692 0.668
O 0.176 0.957 0.822
O 0.565 0.289 0.593
O 0.782 0.076 0.406
O 0.933 0.200 0.680
O 0.194 0.954 0.312
O 0.062 0.789 0.584
O 0.296 0.067 0.584
O 0.946 0.687 0.327
O 0.677 0.953 0.668
O 0.061 0.337 0.408
Nb has 5 or 6 O at 1.77–2.28 Å, not counting any longer bonds; V has 4 to 6 O at 1.63–2.15 Å (uncounted ones from 2.21); Sn has 6 O at 2.02–2.15 Å; Nb–V contacts of 2.99 Å.

The relaxation of Nb2V4SnO16 on the coarser k-mesh, printed by the script:
step   energy/eV  volume/Å³  force/(eV/Å)  pressure/GPa  cycles
   1  -581.26491    503.113        0.7573          0.52      36
   2  -581.43277    501.824        0.4245         0.082      15
   3  -581.45059    501.974         0.421         0.162      16
   4  -581.48799    501.758        0.1416         0.084      16
   5  -581.49094    501.754        0.0883         0.026      15
   6  -581.49282    501.755        0.0433        -0.063      15
   7  -581.49337    501.475        0.0302         0.013      19

VASP's OSZICAR for Nb2V4SnO16, on the final 4×3×3 k-mesh:
       N       E                     dE             d eps       ncg     rms          rms(c)
DAV:   1     0.106146076647E+05    0.10615E+05   -0.16094E+05 29944   0.581E+03
DAV:   2     0.252545844001E+04   -0.80891E+04   -0.74828E+04 30752   0.176E+03
DAV:   3     0.574257633602E+02   -0.24680E+04   -0.22959E+04 33032   0.793E+02
DAV:   4    -0.635988169681E+03   -0.69341E+03   -0.62108E+03 35328   0.491E+02
DAV:   5    -0.820377438713E+03   -0.18439E+03   -0.17374E+03 35504   0.332E+02
DAV:   6    -0.871939825701E+03   -0.51562E+02   -0.49745E+02 36480   0.185E+02    0.142E+02
DAV:   7    -0.598535881093E+03    0.27340E+03   -0.22191E+02 35104   0.152E+02    0.894E+01
DAV:   8    -0.597536566858E+03    0.99931E+00   -0.29076E+02 36200   0.181E+02    0.625E+01
DAV:   9    -0.583807472630E+03    0.13729E+02   -0.64985E+01 34608   0.101E+02    0.523E+01
DAV:  10    -0.587913962829E+03   -0.41065E+01   -0.18906E+01 36280   0.431E+01    0.480E+01
DAV:  11    -0.595069168863E+03   -0.71552E+01   -0.87958E+00 36048   0.338E+01    0.378E+01
DAV:  12    -0.581426467105E+03    0.13643E+02   -0.17331E+01 34776   0.701E+01    0.189E+01
DAV:  13    -0.581502979615E+03   -0.76513E-01   -0.47150E+00 36384   0.171E+01    0.179E+01
DAV:  14    -0.581516750012E+03   -0.13770E-01   -0.54777E-01 36456   0.735E+00    0.165E+01
DAV:  15    -0.581511639255E+03    0.51108E-02   -0.10137E-01 36296   0.295E+00    0.132E+01
DAV:  16    -0.581505512198E+03    0.61271E-02   -0.57500E-01 34832   0.739E+00    0.563E+00
DAV:  17    -0.581518479432E+03   -0.12967E-01   -0.18009E-01 36472   0.305E+00    0.759E+00
DAV:  18    -0.581511961390E+03    0.65180E-02   -0.29548E-02 36272   0.162E+00    0.512E+00
DAV:  19    -0.581500203839E+03    0.11758E-01   -0.46550E-02 36000   0.184E+00    0.958E-01
DAV:  20    -0.581500605438E+03   -0.40160E-03   -0.14264E-02 36208   0.102E+00    0.423E-01
DAV:  21    -0.581500945723E+03   -0.34029E-03   -0.27632E-03 36448   0.532E-01    0.434E-01
DAV:  22    -0.581501073217E+03   -0.12749E-03   -0.91899E-04 35360   0.275E-01    0.406E-01
DAV:  23    -0.581501097818E+03   -0.24601E-04   -0.24307E-04 30016   0.221E-01    0.257E-01
DAV:  24    -0.581501055763E+03    0.42055E-04   -0.13341E-04 24568   0.146E-01    0.118E-01
DAV:  25    -0.581501053319E+03    0.24435E-05   -0.10077E-04 22360   0.694E-02
   1 F= -.58150105E+03 E0= -.58150105E+03  d E =-.121411E-11  mag=     4.0000

NbV5SnO16, as DFT relaxed it:
P1; a 6.603, b 6.755, c 7.118, α 116.3, β 114.6, γ 94.2
Nb 0.536 0.091 0.593
V 0.529 0.012 0.045
V 0.468 0.481 0.406
V 0.078 0.545 0.085
V 0.044 0.487 0.568
V 0.917 0.888 0.362
Sn 0.972 0.957 0.908
O 0.619 0.774 0.608
O 0.163 0.478 0.366
O 0.209 0.890 0.351
O 0.013 0.852 0.606
O 0.320 0.128 0.140
O 0.001 0.638 0.851
O 0.884 0.221 0.857
O 0.832 0.000 0.121
O 0.806 0.616 0.136
O 0.497 0.122 0.861
O 0.370 0.739 0.848
O 0.343 0.520 0.131
O 0.094 0.264 0.588
O 0.656 0.974 0.356
O 0.745 0.395 0.376
O 0.526 0.364 0.615
Nb has 6 O at 1.79–2.29 Å; V has 5 or 6 O at 1.62–2.19 Å, not counting any longer bonds; Sn has 6 O at 2.01–2.15 Å; V–V contacts of 2.86 Å.

The relaxation of NbV5SnO16 on the coarser k-mesh, printed by the script:
step   energy/eV  volume/Å³  force/(eV/Å)  pressure/GPa  cycles
   1  -279.14312    246.158        0.5305         0.025      45
   2  -279.21212     245.67         0.282         0.094      13
   3  -279.22155    245.572        0.0794         0.108      13
   4   -279.2229    245.592        0.0217         0.133      14

VASP's OSZICAR for NbV5SnO16, on the final 4×4×4 k-mesh:
       N       E                     dE             d eps       ncg     rms          rms(c)
DAV:   1     0.508782513479E+04    0.50878E+04   -0.84174E+04 28324   0.544E+03
DAV:   2     0.107389236400E+04   -0.40139E+04   -0.38007E+04 29020   0.164E+03
DAV:   3    -0.680231212839E+02   -0.11419E+04   -0.10607E+04 32716   0.767E+02
DAV:   4    -0.360061840573E+03   -0.29204E+03   -0.26657E+03 34336   0.450E+02
DAV:   5    -0.422358480567E+03   -0.62297E+02   -0.59611E+02 34882   0.254E+02
DAV:   6    -0.433998073285E+03   -0.11640E+02   -0.11343E+02 35088   0.109E+02    0.979E+01
DAV:   7    -0.287378556937E+03    0.14662E+03   -0.88703E+01 32000   0.131E+02    0.536E+01
DAV:   8    -0.284993899228E+03    0.23847E+01   -0.11043E+02 34344   0.168E+02    0.386E+01
DAV:   9    -0.280567441260E+03    0.44265E+01   -0.22145E+01 33576   0.697E+01    0.334E+01
DAV:  10    -0.280604869878E+03   -0.37429E-01   -0.24499E+00 35112   0.195E+01    0.288E+01
DAV:  11    -0.281342255629E+03   -0.73739E+00   -0.13903E+00 33304   0.201E+01    0.162E+01
DAV:  12    -0.279204755749E+03    0.21375E+01   -0.30636E+00 33462   0.386E+01    0.598E+00
DAV:  13    -0.279216538447E+03   -0.11783E-01   -0.68370E-01 34246   0.722E+00    0.657E+00
DAV:  14    -0.279229623796E+03   -0.13085E-01   -0.54767E-02 34916   0.217E+00    0.785E+00
DAV:  15    -0.279202200651E+03    0.27423E-01   -0.55141E-02 34236   0.299E+00    0.647E+00
DAV:  16    -0.279372041829E+03   -0.16984E+00   -0.56082E-01 33340   0.901E+00    0.156E+01
DAV:  17    -0.280454920394E+03   -0.10829E+01   -0.26487E+00 33998   0.195E+01    0.404E+01
DAV:  18    -0.279401370135E+03    0.10536E+01   -0.18570E+00 32448   0.204E+01    0.216E+01
DAV:  19    -0.281477694582E+03   -0.20763E+01   -0.21210E+01 32248   0.589E+01    0.575E+01
DAV:  20    -0.284601441854E+03   -0.31237E+01   -0.45000E+00 35128   0.187E+01    0.817E+01
DAV:  21    -0.283911992683E+03    0.68945E+00   -0.37405E-01 33392   0.908E+00    0.738E+01
DAV:  22    -0.281781411275E+03    0.21306E+01   -0.14356E+00 32514   0.158E+01    0.514E+01
DAV:  23    -0.281232233963E+03    0.54918E+00   -0.29307E-01 34214   0.526E+00    0.481E+01
DAV:  24    -0.280208685462E+03    0.10235E+01   -0.86430E-01 33364   0.124E+01    0.335E+01
DAV:  25    -0.280059077818E+03    0.14961E+00   -0.15407E-01 34950   0.320E+00    0.313E+01
DAV:  26    -0.280091078171E+03   -0.32000E-01   -0.10891E-02 34060   0.121E+00    0.326E+01
DAV:  27    -0.279988439321E+03    0.10264E+00   -0.23890E-02 34222   0.179E+00    0.302E+01
DAV:  28    -0.279919351629E+03    0.69088E-01   -0.10687E-02 34846   0.101E+00    0.288E+01
DAV:  29    -0.279941851607E+03   -0.22500E-01   -0.25837E-03 33348   0.619E-01    0.295E+01
DAV:  30    -0.279963804953E+03   -0.21953E-01   -0.93927E-04 34860   0.333E-01    0.299E+01
DAV:  31    -0.279929110236E+03    0.34695E-01   -0.38836E-03 32842   0.705E-01    0.289E+01
DAV:  32    -0.279671205185E+03    0.25791E+00   -0.17219E-01 32726   0.504E+00    0.224E+01
DAV:  33    -0.279556036399E+03    0.11517E+00   -0.58839E-02 35088   0.250E+00    0.194E+01
DAV:  34    -0.279432229143E+03    0.12381E+00   -0.57359E-02 31376   0.335E+00    0.156E+01
DAV:  35    -0.279295134553E+03    0.13709E+00   -0.21022E-01 33836   0.538E+00    0.881E+00
DAV:  36    -0.279255188539E+03    0.39946E-01   -0.63047E-02 33428   0.267E+00    0.559E+00
DAV:  37    -0.279235268504E+03    0.19920E-01   -0.24451E-02 34288   0.200E+00    0.315E+00
DAV:  38    -0.279228899497E+03    0.63690E-02   -0.16935E-02 33878   0.127E+00    0.151E+00
DAV:  39    -0.279227067163E+03    0.18323E-02   -0.39539E-03 35008   0.663E-01    0.582E-01
DAV:  40    -0.279226634241E+03    0.43292E-03   -0.11048E-03 34314   0.354E-01    0.270E-01
DAV:  41    -0.279226485688E+03    0.14855E-03   -0.37055E-04 33082   0.249E-01    0.173E-01
DAV:  42    -0.279226476440E+03    0.92477E-05   -0.11124E-04 31330   0.178E-01    0.708E-02
DAV:  43    -0.279226474313E+03    0.21274E-05   -0.16082E-05 16842   0.561E-02
   1 F= -.27922647E+03 E0= -.27922647E+03  d E =-.190369E-19  mag=     2.0000

V6O13, as DFT relaxed it:
C2/m; a 11.836, b 3.653, c 10.094, α 90.0, β 100.7, γ 90.0
V 4i 0.790 0.500 0.637
V 4i 0.588 0.000 0.637
V 4i 0.647 0.000 0.999
O 4i 0.614 0.000 0.804
O 4i 0.823 0.500 0.802
O 4i 0.937 0.500 0.592
O 4i 0.620 0.500 0.614
O 4i 0.748 0.500 0.407
O 2b 0.000 0.500 0.000
O 4i 0.680 0.500 0.001
V has 5 or 6 O at 1.64–2.07 Å, not counting any longer bonds.

The relaxation of V6O13 on the coarser k-mesh, printed by the script:
step   energy/eV  volume/Å³  force/(eV/Å)  pressure/GPa  cycles
   1  -219.86629    216.812        0.8642        -3.032       5
   2  -219.93081    214.147        0.3403          -0.1      12
   3  -219.93855     213.91        0.0918         0.397      14
   4  -219.94082    214.209        0.0814         0.145      14
   5  -219.94163    214.438        0.0434        -0.017      13
   6  -219.94188    214.476        0.0161        -0.085      15
   7  -219.94189    214.411        0.0064         0.009      16
   8  -219.93228    214.411        0.0086        -0.046       5
   9  -219.93232    214.366        0.0037         0.069      18

VASP's OSZICAR for V6O13, on the final 10×6×4 k-mesh:
       N       E                     dE             d eps       ncg     rms          rms(c)
DAV:   1     0.439586089111E+04    0.43959E+04   -0.74925E+04 55230   0.214E+03
DAV:   2     0.663411132822E+03   -0.37324E+04   -0.35842E+04 69660   0.125E+03
DAV:   3    -0.174283442640E+03   -0.83769E+03   -0.77202E+03 94480   0.696E+02
DAV:   4    -0.334080496156E+03   -0.15980E+03   -0.15096E+03 94460   0.338E+02
DAV:   5    -0.354200200084E+03   -0.20120E+02   -0.19629E+02 96230   0.116E+02
DAV:   6    -0.356722404440E+03   -0.25222E+01   -0.24415E+01 94820   0.323E+01    0.566E+01
DAV:   7    -0.229353393416E+03    0.12737E+03   -0.66994E+01 84900   0.113E+02    0.313E+01
DAV:   8    -0.227816515478E+03    0.15369E+01   -0.13418E+02 92100   0.125E+02    0.376E+01
DAV:   9    -0.228539349571E+03   -0.72283E+00   -0.14936E+01 89800   0.367E+01    0.364E+01
DAV:  10    -0.220725365704E+03    0.78140E+01   -0.76145E+00 93085   0.552E+01    0.282E+01
DAV:  11    -0.219590730695E+03    0.11346E+01   -0.43081E+00 93390   0.276E+01    0.284E+01
DAV:  12    -0.219058980680E+03    0.53175E+00   -0.61500E-01 96420   0.740E+00    0.361E+01
DAV:  13    -0.216562683582E+03    0.24963E+01   -0.40798E+00 92130   0.191E+01    0.715E+01
DAV:  14    -0.211681496258E+03    0.48812E+01   -0.62288E+00 94810   0.186E+01    0.113E+02
DAV:  15    -0.212116909904E+03   -0.43541E+00   -0.80936E-01 90680   0.121E+01    0.107E+02
DAV:  16    -0.212580679116E+03   -0.46377E+00   -0.21447E-01 94370   0.406E+00    0.102E+02
DAV:  17    -0.212518127991E+03    0.62551E-01   -0.26505E-02 92510   0.206E+00    0.103E+02
DAV:  18    -0.214044641973E+03   -0.15265E+01   -0.46403E-01 89760   0.476E+00    0.927E+01
DAV:  19    -0.219211439108E+03   -0.51668E+01   -0.10906E+01 94120   0.270E+01    0.306E+01
DAV:  20    -0.219669233809E+03   -0.45779E+00   -0.25027E+00 97070   0.145E+01    0.112E+01
DAV:  21    -0.219615624951E+03    0.53609E-01   -0.34858E-01 97650   0.545E+00    0.628E+00
DAV:  22    -0.219473653112E+03    0.14197E+00   -0.68438E-02 96820   0.324E+00    0.631E+00
DAV:  23    -0.219524820292E+03   -0.51167E-01   -0.11042E-02 91770   0.141E+00    0.626E+00
DAV:  24    -0.219778901465E+03   -0.25408E+00   -0.28398E-01 95250   0.685E+00    0.679E+00
DAV:  25    -0.219804968961E+03   -0.26067E-01   -0.50770E-01 94670   0.909E+00    0.889E+00
DAV:  26    -0.219854096050E+03   -0.49127E-01   -0.17540E-01 97490   0.403E+00    0.645E+00
DAV:  27    -0.219912393932E+03   -0.58298E-01   -0.11215E-01 93780   0.382E+00    0.222E+00
DAV:  28    -0.219903436036E+03    0.89579E-02   -0.28002E-02 98260   0.206E+00    0.224E+00
DAV:  29    -0.219936765303E+03   -0.33329E-01   -0.33447E-02 96720   0.265E+00    0.872E-01
DAV:  30    -0.219937584489E+03   -0.81919E-03   -0.26968E-02 95600   0.221E+00    0.659E-01
DAV:  31    -0.219939186428E+03   -0.16019E-02   -0.65043E-03 95920   0.781E-01    0.430E-01
DAV:  32    -0.219941981112E+03   -0.27947E-02   -0.60078E-03 94320   0.955E-01    0.248E-01
DAV:  33    -0.219942118283E+03   -0.13717E-03   -0.12033E-03 97600   0.450E-01    0.170E-01
DAV:  34    -0.219942080552E+03    0.37731E-04   -0.41763E-04 97800   0.281E-01    0.875E-02
DAV:  35    -0.219942020758E+03    0.59794E-04   -0.13799E-04 83410   0.132E-01    0.111E-01
DAV:  36    -0.219942073232E+03   -0.52474E-04   -0.67067E-05 71140   0.109E-01    0.878E-02
DAV:  37    -0.219942090085E+03   -0.16853E-04   -0.20326E-05 48580   0.799E-02    0.491E-02
DAV:  38    -0.219942091982E+03   -0.18975E-05   -0.10622E-05 41420   0.544E-02
   1 F= -.21994209E+03 E0= -.21993232E+03  d E =-.195382E-01  mag=     3.9990

SnO2, as DFT relaxed it:
P42/mnm; a 4.747, b 4.747, c 3.201, α 90.0, β 90.0, γ 90.0
Sn 2a 0.500 0.500 0.500
O 4f 0.194 0.806 0.500
Sn has 6 O at 2.05–2.06 Å.

The relaxation of SnO2 on the coarser k-mesh, printed by the script:
step  energy/eV  volume/Å³  force/(eV/Å)  pressure/GPa  cycles
   1  -83.33598     72.544         0.046        -0.988       8
   2  -83.33777      72.13        0.0026         0.104       9

VASP's OSZICAR for SnO2, on the final 7×5×5 k-mesh:
       N       E                     dE             d eps       ncg     rms          rms(c)
DAV:   1    -0.833413162231E+02   -0.83341E+02   -0.18655E+00  4016   0.263E+01    0.229E+00
DAV:   2    -0.833386067371E+02    0.27095E-02   -0.93644E-02  3664   0.920E+00    0.171E+00
DAV:   3    -0.833402153889E+02   -0.16087E-02   -0.98890E-03  3568   0.102E+00    0.622E-01
DAV:   4    -0.833404517520E+02   -0.23636E-03   -0.79147E-04  3856   0.842E-01    0.624E-02
DAV:   5    -0.833404766336E+02   -0.24882E-04   -0.13188E-04  3952   0.105E-01    0.180E-02
DAV:   6    -0.833404737198E+02    0.29138E-05   -0.38391E-06  3296   0.110E-01    0.542E-03
DAV:   7    -0.833404729011E+02    0.81864E-06   -0.53228E-07  2224   0.149E-02
   1 F= -.83340473E+02 E0= -.83340473E+02  d E =-.138648E-38

The lowest states of the two searches for NbV3SnO11, in the potential:
group  atoms  Å³/atom  meV/atom
P1        32    11.27       0.0
P1        32    11.26       2.4
P1        32    11.28       3.4
P1        16    11.26       4.1
P1        64    11.26       6.3
P1        32    11.26       8.1
P1        32    13.06      23.4
P1        32    13.02      23.7
P1        32    13.02      24.0
P1        32    13.06      24.1
P1        32    13.07      24.6
P1        32    13.10      24.7

The lowest of them:
P1; a 7.260, b 7.261, c 8.319, α 68.4, β 82.3, γ 62.3
Nb 0.920 0.246 0.786
Nb 0.391 0.503 0.211
V 0.683 0.680 0.443
V 0.136 0.578 0.557
V 0.620 0.915 0.998
V 0.181 0.171 0.450
V 0.642 0.084 0.549
V 0.123 0.417 0.000
Sn 0.901 0.011 0.210
Sn 0.430 0.750 0.793
O 0.315 0.552 0.967
O 0.675 0.525 0.714
O 0.648 0.227 0.289
O 0.872 0.820 0.501
O 0.092 0.421 0.764
O 0.472 0.922 0.501
O 0.266 0.668 0.623
O 0.733 0.827 0.236
O 0.500 0.699 0.051
O 0.406 0.130 0.005
O 0.554 0.586 0.378
O 0.812 0.056 0.958
O 0.165 0.035 0.710
O 0.156 0.721 0.287
O 0.351 0.336 0.493
O 0.587 0.923 0.773
O 0.951 0.427 0.506
O 0.766 0.170 0.632
O 0.233 0.340 0.226
O 0.003 0.211 0.022
O 0.905 0.632 0.000
O 0.056 0.087 0.366
Nb has 6 or 7 O at 1.92–2.26 Å (uncounted ones from 2.32); V has 5 or 6 O at 1.61–2.13 Å (uncounted ones from 2.21); Sn has 7 O at 1.99–2.35 Å.

The lowest states of the two searches for NbV5SnO16, in the potential:
group  atoms  Å³/atom  meV/atom
P1        23    10.70       0.0
P1        46    10.72       4.2
P1        46    10.75       4.7
P1        46    10.72       4.8
P1        46    10.74       5.0
P1        46    10.75       5.3
Cc        46    11.89       5.8
P1        46    11.81       7.8
P1        46    11.78       9.3
P1        46    11.80      10.1
P1        23    11.91      10.2
P1        46    11.86      11.6

The lowest of them:
P1; a 6.628, b 6.766, c 7.105, α 116.1, β 114.6, γ 94.6
Nb 0.542 0.089 0.588
V 0.532 0.016 0.047
V 0.462 0.478 0.407
V 0.087 0.545 0.090
V 0.038 0.491 0.569
V 0.918 0.883 0.358
Sn 0.974 0.959 0.912
O 0.618 0.769 0.606
O 0.162 0.480 0.363
O 0.210 0.888 0.352
O 0.011 0.850 0.606
O 0.318 0.132 0.141
O 0.000 0.641 0.850
O 0.882 0.217 0.856
O 0.836 0.999 0.123
O 0.799 0.613 0.136
O 0.499 0.120 0.860
O 0.372 0.743 0.853
O 0.343 0.519 0.123
O 0.095 0.272 0.592
O 0.656 0.976 0.357
O 0.742 0.389 0.371
O 0.526 0.362 0.620
Nb has 5 O at 1.78–2.03 Å, not counting any longer bonds; V has 5 or 6 O at 1.62–2.16 Å (uncounted ones from 2.26); Sn has 6 O at 1.99–2.18 Å; V–V contacts of 2.81 Å.

The lowest states of the two searches for Nb2V4SnO16, in the potential:
group  atoms  Å³/atom  meV/atom
P1        46    10.94       0.0
P1        46    10.98       0.1
P1        46    10.95       1.3
P1        23    10.90       1.4
P1        46    10.94       2.4
P1        46    10.99       2.6
P1        46    10.94       3.4
P1        46    10.96       3.5
P1        23    11.02       3.7
P1        23    10.98       4.8
P1        46    10.99       5.2
P1        23    10.94       5.8

The lowest of them:
P1; a 7.170, b 7.244, c 9.873, α 89.5, β 89.8, γ 78.8
Nb 0.678 0.730 0.777
Nb 0.716 0.685 0.217
Nb 0.524 0.036 0.499
Nb 0.213 0.221 0.746
V 0.212 0.740 0.254
V 0.536 0.096 0.016
V 0.173 0.728 0.724
V 0.088 0.554 0.984
V 0.719 0.224 0.748
V 0.027 0.540 0.485
V 0.193 0.231 0.244
V 0.716 0.187 0.265
Sn 0.037 0.045 0.997
Sn 0.534 0.542 0.496
O 0.812 0.569 0.569
O 0.944 0.691 0.832
O 0.177 0.457 0.650
O 0.070 0.302 0.909
O 0.277 0.586 0.409
O 0.954 0.186 0.171
O 0.679 0.453 0.322
O 0.073 0.791 0.090
O 0.284 0.568 0.904
O 0.433 0.698 0.184
O 0.687 0.444 0.808
O 0.562 0.292 0.085
O 0.820 0.566 0.074
O 0.445 0.191 0.838
O 0.188 0.436 0.163
O 0.558 0.829 0.922
O 0.305 0.083 0.081
O 0.444 0.188 0.338
O 0.681 0.958 0.156
O 0.572 0.800 0.414
O 0.779 0.082 0.908
O 0.449 0.690 0.667
O 0.175 0.961 0.822
O 0.566 0.290 0.587
O 0.789 0.073 0.405
O 0.931 0.197 0.679
O 0.191 0.952 0.314
O 0.061 0.797 0.584
O 0.293 0.069 0.585
O 0.949 0.684 0.327
O 0.676 0.956 0.666
O 0.058 0.331 0.411
Nb has 5 or 6 O at 1.75–2.28 Å, not counting any longer bonds; V has 5 or 6 O at 1.63–2.19 Å (uncounted ones from 2.21); Sn has 6 O at 2.00–2.16 Å; Nb–V contacts of 2.99 Å.

The lowest states of the two searches for NbV5Sn2O17, in the potential:
group  atoms  Å³/atom  meV/atom
P1        50    11.65       0.0
P1        50    11.68       0.0
P1        50    11.68       1.1
P1        50    11.65       1.8
P1        50    11.05       2.4
P1        25    11.09       2.9
P1        25    11.05       3.9
P1        50    11.68       4.1
P1        25    11.04       4.2
P1        50    11.13       6.0
P1        50    11.14       7.5
P1        50    11.14       7.6

The lowest of them:
P1; a 4.646, b 10.162, c 12.517, α 80.6, β 89.7, γ 87.7
Nb 0.059 0.231 0.762
Nb 0.056 0.734 0.757
V 0.556 0.495 0.687
V 0.542 0.070 0.248
V 0.037 0.311 0.309
V 0.608 0.223 0.976
V 0.079 0.459 0.914
V 0.554 0.995 0.689
V 0.503 0.546 0.249
V 0.053 0.819 0.306
V 0.570 0.699 0.977
V 0.060 0.951 0.917
Sn 0.061 0.037 0.466
Sn 0.556 0.275 0.539
Sn 0.054 0.539 0.462
Sn 0.563 0.774 0.537
O 0.832 0.385 0.789
O 0.285 0.516 0.998
O 0.313 0.421 0.220
O 0.829 0.251 0.227
O 0.781 0.435 0.566
O 0.333 0.105 0.569
O 0.795 0.165 0.672
O 0.325 0.331 0.671
O 0.815 0.480 0.325
O 0.318 0.149 0.333
O 0.845 0.213 0.439
O 0.283 0.379 0.434
O 0.281 0.059 0.797
O 0.822 0.127 0.900
O 0.534 0.137 0.101
O 0.797 0.349 0.003
O 0.294 0.287 0.901
O 0.829 0.886 0.785
O 0.222 0.965 0.025
O 0.362 0.939 0.236
O 0.893 0.804 0.197
O 0.780 0.935 0.567
O 0.332 0.604 0.564
O 0.792 0.664 0.667
O 0.324 0.832 0.670
O 0.838 0.991 0.327
O 0.294 0.643 0.326
O 0.829 0.713 0.426
O 0.279 0.876 0.439
O 0.272 0.560 0.786
O 0.798 0.621 0.894
O 0.580 0.633 0.124
O 0.745 0.833 0.987
O 0.267 0.774 0.898
Nb has 6 O at 1.87–2.26 Å; V has 4 to 6 O at 1.58–2.18 Å (uncounted ones from 2.19); Sn has 6 O at 1.96–2.23 Å.

The lowest states of the two searches for NbV7SnO21, in the potential:
group  atoms  Å³/atom  meV/atom
P-1       60    10.65       0.0
P1        60    10.60       2.2
P1        60    10.64       2.3
P1        60    10.59       2.3
P1        60    10.62       2.4
P1        60    10.63       2.4
P1        60    10.61       2.6
P1        60    10.58       2.6
P1        60    10.61       2.7
P1        60    10.59       2.9
P1        60    10.58       3.1
P1        60    10.61       3.2

The lowest of them:
P-1; a 7.229, b 10.079, c 10.325, α 109.8, β 104.4, γ 104.2
Nb 2i 0.049 0.794 0.592
V 2i 0.312 0.168 0.672
V 2i 0.210 0.839 0.348
V 2i 0.231 0.123 0.946
V 2i 0.427 0.204 0.392
V 2i 0.623 0.533 0.741
V 2i 0.712 0.132 0.920
V 2i 0.889 0.470 0.270
Sn 1e 0.500 0.500 0.000
Sn 1c 0.000 0.500 0.000
O 2i 0.115 0.932 0.776
O 2i 0.357 0.786 0.637
O 2i 0.468 0.126 0.835
O 2i 0.714 0.995 0.705
O 2i 0.131 0.176 0.743
O 2i 0.191 0.952 0.533
O 2i 0.496 0.385 0.794
O 2i 0.555 0.167 0.585
O 2i 0.953 0.333 0.623
O 2i 0.218 0.212 0.503
O 2i 0.318 0.541 0.694
O 2i 0.566 0.416 0.570
O 2i 0.995 0.615 0.625
O 2i 0.345 0.050 0.057
O 2i 0.320 0.286 0.288
O 2i 0.768 0.247 0.092
O 2i 0.017 0.119 0.971
O 2i 0.127 0.452 0.173
O 2i 0.374 0.328 0.047
O 2i 0.788 0.501 0.093
O 2i 0.848 0.274 0.862
Nb has 6 O at 1.79–2.19 Å; V has 4 to 6 O at 1.62–2.19 Å (uncounted ones from 2.20); Sn has 6 O at 2.01–2.06 Å.

The lowest states of the two searches for Nb3V5SnO21, in the potential:
group  atoms  Å³/atom  meV/atom
P1        60    11.02       0.0
P1        60    11.01       0.9
P1        60    11.02       1.1
P1        60    10.98       1.2
P1        60    10.99       1.8
P1        60    10.94       1.8
P1        60    10.96       1.9
P1        60    10.98       2.1
P1        60    10.96       2.5
P1        60    10.97       2.6
P1        60    10.98       2.7
P1        60    10.97       3.0

The lowest of them:
P1; a 7.303, b 8.869, c 10.878, α 75.4, β 78.2, γ 79.6
Nb 0.773 0.188 0.442
Nb 0.401 0.812 0.232
Nb 0.441 0.219 0.103
Nb 0.106 0.205 0.783
Nb 0.265 0.187 0.439
Nb 0.894 0.800 0.228
V 0.125 0.489 0.159
V 0.637 0.507 0.174
V 0.931 0.191 0.103
V 0.554 0.776 0.896
V 0.865 0.517 0.841
V 0.364 0.496 0.829
V 0.599 0.170 0.775
V 0.060 0.808 0.901
V 0.209 0.790 0.569
V 0.716 0.797 0.573
Sn 0.498 0.495 0.506
Sn 0.997 0.499 0.502
O 0.151 0.853 0.230
O 0.073 0.705 0.065
O 0.406 0.574 0.194
O 0.458 0.844 0.026
O 0.013 0.583 0.306
O 0.248 0.295 0.259
O 0.161 0.153 0.089
O 0.933 0.426 0.137
O 0.460 0.010 0.219
O 0.543 0.992 0.786
O 0.308 0.423 0.020
O 0.367 0.709 0.861
O 0.971 0.284 0.478
O 0.888 0.155 0.287
O 0.834 0.848 0.906
O 0.740 0.711 0.740
O 0.056 0.584 0.862
O 0.118 0.841 0.706
O 0.677 0.591 0.978
O 0.918 0.300 0.936
O 0.829 0.146 0.770
O 0.592 0.442 0.808
O 0.127 0.989 0.891
O 0.201 0.983 0.459
O 0.980 0.416 0.699
O 0.026 0.715 0.533
O 0.639 0.301 0.139
O 0.545 0.159 0.956
O 0.490 0.843 0.582
O 0.395 0.713 0.408
O 0.722 0.589 0.537
O 0.780 0.844 0.376
O 0.331 0.589 0.650
O 0.597 0.279 0.604
O 0.516 0.147 0.424
O 0.272 0.410 0.473
O 0.794 0.985 0.553
O 0.861 0.014 0.110
O 0.661 0.416 0.355
O 0.689 0.710 0.193
O 0.310 0.292 0.806
O 0.209 0.145 0.636
Nb has 6 O at 1.76–2.26 Å; V has 4 to 6 O at 1.61–2.18 Å (uncounted ones from 2.19); Sn has 6 O at 2.01–2.08 Å.
